# Phonons of BaAuF5 in DFT: Ba2AuF7

Calculated with VASP (r²SCAN+rVV10) and phonopy.

## The displacements

| Run | Atom | Displacement (Å) | Energy above the undisplaced cell (meV) | Restoring force over displacement (eV/Å²) | Electronic steps |
| --- | --- | --- | --- | --- | --- |
| 1 | F 1 | 0.0200 0.0000 0.0000 | 3.09 | 12.900 | 9 |
| 2 | F 1 | 0.0100 0.0173 0.0000 | 3.45 | 15.795 | 9 |
| 3 | F 1 | 0.0000 0.0000 0.0200 | 0.67 | 4.534 | 9 |
| 4 | F 9 | 0.0100 0.0173 0.0000 | 1.01 | 5.300 | 9 |
| 5 | F 9 | 0.0000 0.0000 0.0200 | 0.16 | 1.026 | 9 |
| 6 | F 25 | 0.0200 0.0000 0.0000 | 0.19 | 3.264 | 9 |
| 7 | F 25 | 0.0100 0.0173 0.0000 | 0.51 | 3.491 | 9 |
| 8 | F 25 | 0.0000 0.0000 0.0200 | 3.85 | 20.851 | 9 |
| 9 | Ba 41 | 0.0100 0.0173 0.0000 | 1.75 | 7.613 | 10 |
| 10 | Ba 41 | 0.0000 0.0000 0.0200 | 0.89 | 4.526 | 10 |
| 11 | Au 49 | 0.0200 0.0000 0.0000 | 6.72 | 33.698 | 10 |
| 12 | Au 49 | 0.0100 0.0173 0.0000 | 8.28 | 41.512 | 9 |
| 13 | Au 49 | 0.0000 0.0000 0.0200 | 9.80 | 49.097 | 10 |
| 14 | F 1 | −0.0200 0.0000 0.0000 | 2.24 | 13.917 | 9 |
| 15 | F 1 | −0.0100 −0.0173 0.0000 | 3.11 | 17.162 | 9 |
| 16 | F 1 | 0.0000 0.0000 −0.0200 | 1.13 | 4.684 | 9 |
| 17 | F 9 | −0.0100 −0.0173 0.0000 | 1.09 | 5.318 | 9 |
| 18 | F 25 | −0.0200 0.0000 0.0000 | 1.11 | 3.371 | 9 |
| 19 | F 25 | −0.0100 −0.0173 0.0000 | 0.85 | 3.495 | 9 |
| 20 | F 25 | 0.0000 0.0000 −0.0200 | 4.06 | 18.898 | 10 |
| 21 | Ba 41 | −0.0100 −0.0173 0.0000 | 1.27 | 7.655 | 10 |
| 22 | F 9 | 0.0000 0.0000 −0.0200 | 0.16 | 1.045 | 9 |
| 23 | Ba 41 | 0.0000 0.0000 −0.0200 | 0.89 | 4.535 | 9 |
| 24 | Au 49 | −0.0200 0.0000 0.0000 | 6.72 | 33.700 | 9 |
| 25 | Au 49 | −0.0100 −0.0173 0.0000 | 8.28 | 41.516 | 10 |
| 26 | Au 49 | 0.0000 0.0000 −0.0200 | 9.80 | 49.093 | 10 |

## The run that the report quotes

```
DAV:   4    -0.870352629503E+03    0.12534E-03   -0.34345E-02  9072   0.887E-01    0.395E-01
DAV:   5    -0.870350799724E+03    0.18298E-02   -0.58418E-03  9168   0.510E-01    0.222E-01
DAV:   6    -0.870350857599E+03   -0.57875E-04   -0.18651E-03  9144   0.180E-01    0.833E-02
DAV:   7    -0.870350876362E+03   -0.18763E-04   -0.20073E-04  8760   0.745E-02    0.332E-02
DAV:   8    -0.870350897109E+03   -0.20747E-04   -0.12432E-05  5432   0.234E-02    0.152E-02
DAV:   9    -0.870350894988E+03    0.21210E-05   -0.38274E-06  4088   0.131E-02    0.123E-02
DAV:  10    -0.870350896433E+03   -0.14449E-05   -0.19423E-06  3520   0.897E-03
   1 F= -.87035090E+03 E0= -.87035090E+03  d E =-.124961E-11
```

```
  FREE ENERGIE OF THE ION-ELECTRON SYSTEM (eV)
  ---------------------------------------------------
  free  energy   TOTEN  =      -870.35089643 eV

  energy  without entropy=     -870.35089643  energy(sigma->0) =     -870.35089643
 POSITION                                       TOTAL-FORCE (eV/Angst)
 -----------------------------------------------------------------------------------
      1.52152      1.06725     12.63204        -0.089332     -0.041327      0.111502
      5.94452      1.06725     12.63204        -0.026178     -0.002209      0.018325
      3.73302      2.76803      0.54975        -0.022866      0.000968     -0.009975
      8.15602      2.76803      0.54975        -0.019108     -0.002941     -0.006467
      3.73302      4.90253      7.14064        -0.025497     -0.001287     -0.015484
      8.15602      4.90253      7.14064        -0.024970     -0.001012     -0.014624
     10.36752      6.60331      6.04115        -0.022933     -0.000467      0.009703
      5.94452      6.60331      6.04115        -0.022772     -0.000614      0.009511
      8.84600      2.16030      9.88634         0.000014      0.010106     -0.005907
      4.42300      2.16030      9.88634        -0.000283      0.002596      0.000490
      2.21150      1.67498      3.29545        -0.007008     -0.006881     -0.005162
      6.63450      1.67498      3.29545         0.005274     -0.005507     -0.004153
     11.05750      5.99558      9.88634        -0.007099     -0.002548     -0.004740
      6.63450      5.99558      9.88634         0.005244     -0.001224     -0.003711
      8.84600      5.51026      3.29545        -0.000283     -0.001467      0.000028
      4.42300      5.51026      3.29545         0.000061      0.006054     -0.006433
      2.90148      1.06725      7.14064         0.025701     -0.000902     -0.015611
      7.32448      1.06725      7.14064         0.025751     -0.000958     -0.015802
      9.53598      2.76803      6.04115         0.022652     -0.000301      0.009700
      5.11298      2.76803      6.04115         0.023302     -0.000067      0.010549
      9.53598      4.90253     12.63204         0.025343      0.000289      0.015747
      5.11298      4.90253     12.63204         0.029218     -0.003622      0.019238
     11.74748      6.60331      0.54975        -0.044145     -0.042283      0.085874
      7.32448      6.60331      0.54975         0.022251     -0.001110     -0.007171
      4.20774      0.43586      4.71505         0.022094     -0.002408      0.006290
      8.63074      0.43586      4.71505         0.022311     -0.001159      0.000614
      1.99624      3.39942      8.46674         0.023154      0.004239     -0.017680
      6.41924      3.39942      8.46674         0.023706      0.004173     -0.017962
     10.84224      4.27114      1.87585         0.022406     -0.001033     -0.006498
      6.41924      4.27114      1.87585         0.022272     -0.000970     -0.006706
      4.20774      7.23471     11.30594         0.051254      0.074018      0.362237
      8.63074      7.23471     11.30594         0.024129      0.003456      0.018449
      9.06126      7.23471      8.46674        -0.023762      0.002867     -0.017763
      4.63826      7.23471      8.46674        -0.023506      0.004131     -0.023397
     11.27276      4.27114      4.71505        -0.022597     -0.002214      0.006461
      6.84976      4.27114      4.71505        -0.022097     -0.002289      0.006219
      2.42676      3.39942     11.30594        -0.023408      0.004172      0.018547
      6.84976      3.39942     11.30594        -0.023591      0.004177      0.018406
      9.06126      0.43586      1.87585         0.010766      0.079193      0.379471
      4.63826      0.43586      1.87585        -0.021507     -0.002653     -0.006525
      8.84600      4.73735      9.88634         0.000415     -0.014894      0.000729
      4.42300      4.73735      9.88634        -0.001500      0.003342      0.010349
     11.05750      6.76849      3.29545        -0.017732      0.006280      0.016152
      6.63450      6.76849      3.29545         0.018622      0.003428      0.013328
      2.21150      0.90207      9.88634        -0.017510     -0.021960      0.016203
      6.63450      0.90207      9.88634         0.018501     -0.024830      0.013423
      4.42300      2.93321      3.29545         0.000542      0.013324      0.000513
      8.84600      2.93321      3.29545        -0.001429      0.031613      0.010182
      0.00000      0.00000      0.02000         0.076062     -0.065082     -0.981942
      4.42300      0.00000      0.00000        -0.001302      0.002599     -0.014056
      2.21150      3.83528      0.00000        -0.000515     -0.007156     -0.014086
      6.63450      3.83528      0.00000        -0.008414      0.003774     -0.014074
      2.21150      3.83528      6.59089         0.001906      0.000297      0.010219
      6.63450      3.83528      6.59089         0.000832     -0.000453      0.010236
      0.00000      0.00000      6.59089        -0.000891     -0.001407      0.016912
      4.42300      0.00000      6.59089        -0.001548      0.000138      0.010320
 -----------------------------------------------------------------------------------
    total drift:                                0.000048      0.000179      0.000593
```

## Frequencies at the wave vectors that the supercell holds, in THz

(0.500, 0.500, 0.000): 1.08 1.08 1.50 1.50 1.60 1.60 1.93 1.93 2.08 2.08 2.20 2.20 2.24 2.24 2.26 2.26 2.40 2.40 2.50 2.50 2.59 2.59 2.87 2.87 2.95 2.95 3.21 3.21 3.48 3.48 4.08 4.08 4.39 4.39 4.69 4.69 5.25 5.25 5.27 5.27 6.82 6.82 6.94 6.94 6.97 6.97 7.00 7.00 7.25 7.25 7.49 7.49 7.70 7.70 7.92 7.92 8.01 8.01 8.06 8.06 8.18 8.18 8.46 8.46 9.48 9.48 9.49 9.49 16.27 16.27 16.44 16.44 17.22 17.22 17.28 17.28 17.31 17.31 17.36 17.36 17.42 17.42 17.92 17.92

Further known sources of error: the phonons' missing dipole–dipole term.
